# Inelastic neutron scattering: TiMn2Se4O2, polymorph S3

The nominal charges in TiMn2Se4O2 are Ti +4, Mn +4, Se -2 and O -2.

Inelastic neutron scattering of polymorph S3: peaks of a powder's coherent one-phonon spectrum at 20 K, from the learned potential's phonons, averaged over Q from 2 to 10 1/Å
A peak is a bin, 1.30 meV wide, that stands over three combined standard errors above the dip between it and any higher one. The search starts after the first bin that lies wholly above 0.1 THz, and at most the ten highest are listed.
| Energy (meV) | THz | S (fm² per meV and atom) | Standard error of S over ten batches of directions |
| --- | --- | --- | --- |
| 7.2 | 1.74 | 0.2082 | ±0.0035 |
| 21.5 | 5.21 | 0.0716 | ±0.0007 |
| 29.4 | 7.10 | 0.0415 | ±0.0008 |
| 33.3 | 8.04 | 0.0645 | ±0.0007 |
| 41.1 | 9.94 | 0.0216 | ±0.0003 |
| 45.0 | 10.88 | 0.0154 | ±0.0003 |
| 55.5 | 13.41 | 0.0126 | ±0.0004 |
| 59.4 | 14.35 | 0.0138 | ±0.0003 |
| 63.3 | 15.30 | 0.0109 | ±0.0003 |
| 84.2 | 20.35 | 0.0067 | ±0.0001 |

Limits and warnings
The bars cover the sampling alone. Incoherent scattering, absorption, scattering by several phonons and the modes' widths are left out, as is which Q and E an instrument can reach.
For Mn in S3 47% of the rms force isn't harmonic at 600 K, so that element's motion is rough from there.
No separate long-range electric term is added to the phonons, so the splitting of longitudinal from transverse optical modes is missing at Γ and rough near it.
The potential has no spins, and magnetic scattering is left out.

Wall time and hardware
The phonons, the pair distributions and the neutron spectra together, in the learned potential, for S3 (54 atoms in the cell): 83 s on one H100 and 20 CPU cores, both shared with up to five other calculations.
